# A search for the whole electrode reaction for S2: LuTa3SeBr22

Its self-consistent runs, the preliminary ones and those for corrections included. Energies and band edges depend on the cutoff and k-points, and different programs and functionals share no zero
| Program | Functional | Cutoff (eV) | Cell | Å³/atom | k-points | Energy (eV) | Pressure (GPa) | Largest force (eV/Å) |
| --- | --- | --- | --- | --- | --- | --- | --- | --- |
| VASP | r2scan+rvv10 (spin) | 500 | Lu2Br6 | 36.146 | 10 | −169.46352 |  | 0.1085 |
| VASP | r2scan+rvv10 | 600 | Lu2Br6 | 32.996 | 7 | −169.54857 | −0.035 | 0.0069 |
| VASP | r2scan+rvv10 | 600 | Lu2Br6 | 32.996 | 33 | −169.54949 | −0.031 | 0.0065 |
| VASP | r2scan+rvv10 (spin) | 500 | Ta8Br40 | 34.390 | 3 | −978.43692 |  | 0.1419 |
| VASP | r2scan+rvv10 | 600 | Ta8Br40 | 30.998 | 3 | −979.00164 | 0.004 | 0.0245 |
| VASP | r2scan+rvv10 | 600 | Ta8Br40 | 30.998 | 8 | −979.00686 | 0.014 | 0.0259 |
| VASP | r2scan+rvv10 (spin) | 500 | Ta2Se2Br18 | 34.907 | 4 | −378.96340 |  | 0.1740 |
| VASP | r2scan+rvv10 | 600 | Ta2Se2Br18 | 31.368 | 4 | −379.28175 | 0.017 | 0.0151 |
| VASP | r2scan+rvv10 | 600 | Ta2Se2Br18 | 31.368 | 15 | −379.28895 | 0.024 | 0.0167 |
| VASP | r2scan+rvv10 (spin) | 500 | Li1Br1 | 20.878 | 10 | −20.60768 |  | 0.0000 |
| VASP | r2scan+rvv10 | 600 | Li1Br1 | 20.242 | 8 | −20.60864 | 0.021 | 0.0000 |
| VASP | r2scan+rvv10 | 600 | Li1Br1 | 20.242 | 29 | −20.61835 | −0.082 | 0.0000 |
| VASP | r2scan+rvv10 (spin) | 500 | Li2Se1 | 17.959 | 10 | −26.54861 |  | 0.0000 |
| VASP | r2scan+rvv10 | 600 | Li2Se1 | 17.710 | 8 | −26.54874 | −0.004 | 0.0000 |
| VASP | r2scan+rvv10 | 600 | Li2Se1 | 17.710 | 20 | −26.55889 | −0.231 | 0.0000 |
| VASP | r2scan+rvv10 (spin) | 500 | Lu2 | 28.217 | 18 | −74.58426 |  | 0.0000 |
| VASP | r2scan+rvv10 | 600 | Lu2 | 28.793 | 48 | −74.59187 | −0.005 | 0.0000 |
| VASP | r2scan+rvv10 (spin) | 500 | Lu2 | 28.793 | 64 | −74.61984 |  | 0.0000 |
| VASP | r2scan+rvv10 | 500 | Lu2 | 28.793 | 64 | −74.58536 |  | 0.0000 |
| VASP | r2scan+rvv10 (spin) | 600 | Lu2 | 29.134 | 48 | −74.64132 | 0.026 | 0.0000 |
| VASP | r2scan+rvv10 (spin) | 600 | Lu2 | 29.134 | 162 | −74.63943 | −0.089 | 0.0000 |
| VASP | r2scan+rvv10 | 500 | Lu2 | 29.134 | 64 | −74.57357 |  | 0.0000 |
| VASP | r2scan+rvv10 (spin) | 500 | Lu2 | 29.134 | 64 | −74.63115 |  | 0.0000 |
| VASP | r2scan+rvv10 (spin) | 500 | Lu2 | 29.134 | 64 | −74.57999 |  | 0.0000 |
| VASP | r2scan+rvv10 (spin) | 500 | Lu4 | 29.134 | 100 | −149.15100 |  | 0.0017 |
| VASP | r2scan+rvv10 (spin) | 500 | Lu2 | 29.134 | 76 | −74.63325 |  | 0.0000 |
| VASP | r2scan+rvv10 (spin) | 500 | Lu4 | 29.134 | 58 | −149.22666 |  | 0.0703 |
| VASP | r2scan+rvv10 (spin) | 500 | Lu2 | 29.134 | 80 | −74.63306 |  | 0.0000 |
| VASP | r2scan+rvv10 (spin) | 500 | Lu4 | 29.134 | 100 | −149.15021 |  | 0.0038 |
| VASP | r2scan+rvv10 (spin) | 500 | Ta30 | 18.439 | 5 | −1521.45746 |  | 0.0846 |
| VASP | r2scan+rvv10 | 600 | Ta30 | 18.267 | 7 | −1521.84155 | −0.011 | 0.0128 |
| VASP | r2scan+rvv10 (spin) | 500 | Ta30 | 18.267 | 12 | −1521.55462 |  | 0.0530 |
| VASP | r2scan+rvv10 | 500 | Ta30 | 18.267 | 12 | −1521.55463 |  | 0.0527 |
| VASP | r2scan+rvv10 | 600 | Ta30 | 18.267 | 18 | −1521.74567 | −0.029 | 0.0365 |
